# Excerpts of the DFT runs: ZnCr2CuI2Br8

Calculated with VASP (r²SCAN+rVV10).

The nominal charges in ZnCr2CuI2Br8 are Zn +2, Cr +3, Cu +2, I -1 and Br -1.

VASP, the last line of OSZICAR for every state that had DFT:
polymorph F2, state F2-1, 28 atoms: 1 F= -.43331900E+03 E0= -.43331900E+03  d E =-.150167E-13  mag=    14.0001
    E0 / atoms = -433.31900 / 28 = -15.47568 eV
polymorph F2, state F2-4, 28 atoms: 1 F= -.43325386E+03 E0= -.43325386E+03  d E =-.387382E-11  mag=    14.0000
    E0 / atoms = -433.25386 / 28 = -15.47335 eV
polymorph S230, state S230, 56 atoms: 1 F= -.86651900E+03 E0= -.86649771E+03  d E =-.425686E-01  mag=    22.3395
    E0 / atoms = -866.49771 / 56 = -15.47317 eV
polymorph F3, state F3-1, 42 atoms: 1 F= -.64981810E+03 E0= -.64981810E+03  d E =-.113980E-26  mag=    20.9998
    E0 / atoms = -649.81810 / 42 = -15.47186 eV
polymorph F1, state F1-1, 14 atoms: 1 F= -.21659963E+03 E0= -.21659915E+03  d E =-.960989E-03  mag=     6.9940
    E0 / atoms = -216.59915 / 14 = -15.47137 eV
polymorph F2, state F2-53, 28 atoms: 1 F= -.43319679E+03 E0= -.43319679E+03  d E =-.145492E-16  mag=    13.9996
    E0 / atoms = -433.19679 / 28 = -15.47131 eV
polymorph F1, state F1-21, 28 atoms: 1 F= -.43317868E+03 E0= -.43317865E+03  d E =-.610685E-04  mag=    13.9998
    E0 / atoms = -433.17865 / 28 = -15.47067 eV
polymorph F3, state F3-15, 42 atoms: 1 F= -.64972717E+03 E0= -.64972717E+03  d E =-.272244E-20  mag=    20.9996
    E0 / atoms = -649.72717 / 42 = -15.46969 eV
polymorph F1, state F1-66, 28 atoms: 1 F= -.43313220E+03 E0= -.43313220E+03  d E =-.325511E-13  mag=    14.0000
    E0 / atoms = -433.13220 / 28 = -15.46901 eV
polymorph S24, state S24, 56 atoms: 1 F= -.86625506E+03 E0= -.86625506E+03  d E =-.554860E-14  mag=    27.9994
    E0 / atoms = -866.25506 / 56 = -15.46884 eV
polymorph F1, state F1-205, 28 atoms: 1 F= -.43311772E+03 E0= -.43311772E+03  d E =-.558729E-24  mag=    11.9999
    E0 / atoms = -433.11772 / 28 = -15.46849 eV
polymorph S230, state S325, 56 atoms: 1 F= -.86623061E+03 E0= -.86623056E+03  d E =-.107267E-03  mag=    24.0001
    E0 / atoms = -866.23056 / 56 = -15.46840 eV
polymorph S400, state S400, 14 atoms: 1 F= -.21655179E+03 E0= -.21655179E+03  d E =-.383472E-14  mag=     7.0000
    E0 / atoms = -216.55179 / 14 = -15.46799 eV
polymorph S81, state S81, 28 atoms: 1 F= -.43309798E+03 E0= -.43309798E+03  d E =-.335187E-11  mag=    13.9998
    E0 / atoms = -433.09798 / 28 = -15.46779 eV
polymorph S75, state S75, 14 atoms: 1 F= -.21654573E+03 E0= -.21654573E+03  d E =-.158508E-16  mag=     7.0000
    E0 / atoms = -216.54573 / 14 = -15.46755 eV
polymorph S214, state S214, 56 atoms: 1 F= -.86617724E+03 E0= -.86617724E+03  d E =-.344510E-11  mag=    27.9999
    E0 / atoms = -866.17724 / 56 = -15.46745 eV
polymorph F2, state F2-219, 28 atoms: 1 F= -.43308570E+03 E0= -.43308570E+03  d E =-.302904E-28  mag=    13.9999
    E0 / atoms = -433.08570 / 28 = -15.46735 eV
polymorph S313, state S313, 56 atoms: 1 F= -.86612659E+03 E0= -.86612659E+03  d E =-.967061E-06  mag=    24.0001
    E0 / atoms = -866.12659 / 56 = -15.46655 eV
polymorph S220, state S220, 14 atoms: 1 F= -.21653238E+03 E0= -.21652944E+03  d E =-.588064E-02  mag=     5.9864
    E0 / atoms = -216.52944 / 14 = -15.46639 eV
polymorph F3, state F3-262, 42 atoms: 1 F= -.64958511E+03 E0= -.64958511E+03  d E =-.209932E-18  mag=    20.9997
    E0 / atoms = -649.58511 / 42 = -15.46631 eV
polymorph S1283, state S1283, 56 atoms: 1 F= -.86610824E+03 E0= -.86610824E+03  d E =-.516451E-28  mag=    28.0007
    E0 / atoms = -866.10824 / 56 = -15.46622 eV
polymorph F1, state F1-517, 28 atoms: 1 F= -.43299447E+03 E0= -.43299447E+03  d E =-.687342E-11  mag=    13.9997
    E0 / atoms = -432.99447 / 28 = -15.46409 eV
polymorph F3, state F3-566, 42 atoms: 1 F= -.64947936E+03 E0= -.64947851E+03  d E =-.170126E-02  mag=    20.9992
    E0 / atoms = -649.47851 / 42 = -15.46377 eV
polymorph F2, state F2-393, 28 atoms: 1 F= -.43293522E+03 E0= -.43293522E+03  d E =-.351423E-05  mag=    13.9999
    E0 / atoms = -432.93522 / 28 = -15.46197 eV
polymorph F3, state F3-728, 42 atoms: 1 F= -.64933590E+03 E0= -.64933590E+03  d E =-.141196E-13  mag=    20.9994
    E0 / atoms = -649.33590 / 42 = -15.46038 eV
polymorph F1, state F1-1087, 28 atoms: 1 F= -.43280377E+03 E0= -.43280377E+03  d E =-.514323E-12  mag=    13.9999
    E0 / atoms = -432.80377 / 28 = -15.45728 eV
polymorph F3, state F3-1003, 42 atoms: 1 F= -.64916975E+03 E0= -.64916975E+03  d E =-.168265E-20  mag=    18.9999
    E0 / atoms = -649.16975 / 42 = -15.45642 eV
polymorph F2, state F2-535, 28 atoms: 1 F= -.43261571E+03 E0= -.43257487E+03  d E =-.816912E-01  mag=    12.1023
    E0 / atoms = -432.57487 / 28 = -15.44910 eV
polymorph F1, state F1-SQS, 28 atoms: 1 F= -.43112467E+03 E0= -.43112458E+03  d E =-.171240E-03  mag=    14.0043
    E0 / atoms = -431.12458 / 28 = -15.39731 eV
The same for the competing phases that are in no reaction up to 1200 K:
Br4Cr2 (a lone molecule), 6 atoms: 1 F= -.87796614E+02 E0= -.87796614E+02  d E =-.487805E-21  mag=     8.0000
    E0 / atoms = -87.79661 / 6 = -14.63277 eV
BrCu (a lone molecule), 2 atoms: 1 F= -.21601075E+02 E0= -.21601075E+02  d E =-.271631E-19
    E0 / atoms = -21.60108 / 2 = -10.80054 eV

VASP's OSZICAR for state F2-53:
       N       E                     dE             d eps       ncg     rms          rms(c)
DAV:   1     0.435230838430E+04    0.43523E+04   -0.92293E+04  6812   0.198E+03
DAV:   2     0.756910127075E+03   -0.35954E+04   -0.33964E+04  8888   0.818E+02
DAV:   3    -0.263205048510E+03   -0.10201E+04   -0.95742E+03 11216   0.489E+02
DAV:   4    -0.468504944006E+03   -0.20530E+03   -0.19416E+03 12480   0.289E+02
DAV:   5    -0.504264929571E+03   -0.35760E+02   -0.34528E+02 12480   0.146E+02
DAV:   6    -0.510707412961E+03   -0.64425E+01   -0.62470E+01 12480   0.738E+01    0.418E+01
DAV:   7    -0.429726576267E+03    0.80981E+02   -0.10017E+02 11680   0.107E+02    0.205E+01
DAV:   8    -0.432054242368E+03   -0.23277E+01   -0.17490E+01 12440   0.363E+01    0.192E+01
DAV:   9    -0.432796228579E+03   -0.74199E+00   -0.38839E+00 12064   0.187E+01    0.139E+01
DAV:  10    -0.433027022140E+03   -0.23079E+00   -0.15079E+00 11952   0.132E+01    0.780E+00
DAV:  11    -0.433092390839E+03   -0.65369E-01   -0.12002E+00 12304   0.815E+00    0.349E+00
DAV:  12    -0.433187093984E+03   -0.94703E-01   -0.35291E-01 10800   0.806E+00    0.151E+00
DAV:  13    -0.433195722812E+03   -0.86288E-02   -0.62595E-02 12368   0.181E+00    0.105E+00
DAV:  14    -0.433196533279E+03   -0.81047E-03   -0.12782E-02 11720   0.111E+00    0.462E-01
DAV:  15    -0.433196425797E+03    0.10748E-03   -0.73476E-03 12320   0.615E-01    0.236E-01
DAV:  16    -0.433196777353E+03   -0.35156E-03   -0.20635E-03 12408   0.427E-01    0.961E-02
DAV:  17    -0.433196782304E+03   -0.49509E-05   -0.43690E-04 11408   0.207E-01    0.698E-02
DAV:  18    -0.433196799390E+03   -0.17087E-04   -0.10048E-04  8824   0.110E-01    0.387E-02
DAV:  19    -0.433196794488E+03    0.49019E-05   -0.25223E-05  5904   0.516E-02
   1 F= -.43319679E+03 E0= -.43319679E+03  d E =-.145492E-16  mag=    13.9996

VASP's OUTCAR for state F2-53, positions and forces, with the atoms in the order Cr Cr Cr Cr Cu Cu Zn Zn Br Br Br Br Br Br Br Br Br Br Br Br Br Br Br Br I I I I:
 POSITION                                       TOTAL-FORCE (eV/Angst)
 -----------------------------------------------------------------------------------
      0.42862      4.15432      5.80014        -0.001398     -0.004944      0.010406
      1.50032      7.50454      6.97118        -0.001387      0.004237     -0.005940
      4.76703      6.57563      0.62425        -0.001058      0.007611     -0.001473
      8.20135     10.22426      5.02286         0.001487     -0.003474     -0.003521
      5.99198      9.93922      1.82322         0.000062     -0.000949     -0.001462
      3.54157      7.73632     10.11095        -0.002531     -0.003519     -0.009121
      2.55506      4.68322      2.36537         0.001625     -0.010497      0.002854
      7.00336     12.91968      9.70667         0.020036      0.010579     -0.004136
      5.13288      5.26134      9.75300        -0.001997      0.008529      0.000020
      6.93673      5.86269      6.27917         0.000418      0.000721      0.000772
      2.60142      5.31581      6.27065         0.005055      0.006818     -0.001519
      3.07115      2.45705      1.62356         0.000280      0.000541      0.008143
      2.44675     10.25086     10.96674        -0.007787      0.006808     -0.006825
      8.08181      4.54478      3.21622        -0.009592     -0.000172     -0.006465
      2.77370     11.88184      5.66715        -0.001657     -0.004108     -0.002149
      1.72309      8.48760      4.66221        -0.008642      0.009010      0.015486
      3.87044      8.83858      1.25673        -0.003967     -0.002801     -0.000878
      1.39472      6.85674      9.38704         0.002304     -0.001670     -0.000519
      4.53180      5.84027      3.05055         0.008543      0.003809      0.013094
      7.11032      7.32427      1.09748         0.009262     -0.005748      0.004302
      7.97264      9.23053      7.33601         0.001874     -0.005332     -0.004213
      5.88767      2.52767      5.17661        -0.001920     -0.009799     -0.006682
      5.08550     11.69439      8.98910         0.001139      0.003974     -0.003180
      5.68648      8.71492     10.79379         0.004985     -0.002771     -0.000992
      5.76112      9.29552      4.34726        -0.000245     -0.003704      0.007345
      1.68752     13.18297      8.89071        -0.018576     -0.014316     -0.001784
      3.93774      8.42689      7.62298         0.001776      0.002111     -0.000426
      7.08994      1.01447      1.89266         0.001911      0.009056     -0.001134
 -----------------------------------------------------------------------------------
    total drift:                                0.007781      0.003761      0.005228
